# A search for the first reaction for S1: Lu2Cr3I12F3

Its self-consistent runs, the preliminary ones and those for corrections included. Energies and band edges depend on the program, functional, cutoff and k-points
| Program | Functional | Cutoff (eV) | Cell | Å³/atom | k-points | Energy (eV) | Pressure (GPa) | Largest force (eV/Å) |
| --- | --- | --- | --- | --- | --- | --- | --- | --- |
| VASP | r2scan+rvv10 (spin) | 500 | Cr2I6 | 38.017 | 4 | −184.02328 |  | 0.0272 |
| VASP | r2scan+rvv10 (spin) | 600 | Cr2I6 | 34.283 | 4 | −184.17204 | 0.036 | 0.0084 |
| VASP | r2scan+rvv10 (spin) | 600 | Cr2I6 | 34.304 | 4 | −184.17276 | 0.004 | 0.0015 |
| VASP | r2scan+rvv10 (spin) | 500 | Cr2I6 | 34.304 | 4 | −184.08485 |  | 0.0154 |
| VASP | r2scan+rvv10 (spin) | 500 | Cr2I6 | 34.304 | 4 | −184.13280 |  | 0.0036 |
| VASP | r2scan+rvv10 (spin) | 500 | Cr4I12 | 34.304 | 4 | −368.24765 |  | 0.0143 |
| VASP | r2scan+rvv10 (spin) | 500 | Cr2I6 | 34.304 | 8 | −184.13036 |  | 0.0064 |
| VASP | r2scan+rvv10 (spin) | 500 | Cr4I12 | 34.304 | 4 | −368.16455 |  | 0.0209 |
| VASP | r2scan+rvv10 (spin) | 600 | Cr2I6 | 34.304 | 18 | −184.16896 | 0.007 | 0.0025 |
| VASP | r2scan+rvv10 (spin) | 500 | Cr2I6 | 38.017 | 14 | −184.02242 |  | 0.0258 |
| VASP | r2scan+rvv10 (spin) | 500 | Cr2I6 | 38.017 | 14 | −183.98280 |  | 0.0087 |
| VASP | r2scan+rvv10 (spin) | 500 | Cr4I12 | 38.017 | 8 | −368.03999 |  | 0.0269 |
| VASP | r2scan+rvv10 (spin) | 500 | Lu4F12 | 11.794 | 10 | −253.84301 |  | 0.1122 |
| VASP | r2scan+rvv10 | 600 | Lu4F12 | 11.367 | 10 | −253.97538 | 0.053 | 0.0109 |
| VASP | r2scan+rvv10 | 600 | Lu4F12 | 11.374 | 10 | −253.97363 | −0.239 | 0.0109 |
| VASP | r2scan+rvv10 | 600 | Lu4F12 | 11.374 | 30 | −253.97391 | −0.344 | 0.0108 |
| VASP | r2scan+rvv10 (spin) | 500 | Lu2I6 | 43.839 | 4 | −232.92899 |  | 0.0352 |
| VASP | r2scan+rvv10 | 600 | Lu2I6 | 40.850 | 4 | −232.99823 | −0.004 | 0.0019 |
| VASP | r2scan+rvv10 | 600 | Lu2I6 | 40.850 | 14 | −232.99900 | −0.018 | 0.0018 |
| VASP | r2scan+rvv10 (spin) | 500 | Cr2I6 | 38.572 | 10 | −183.99673 |  | 0.0226 |
| VASP | r2scan+rvv10 (spin) | 600 | Cr2I6 | 34.518 | 7 | −184.16519 | −0.006 | 0.0035 |
| VASP | r2scan+rvv10 (spin) | 600 | Cr2I6 | 34.513 | 7 | −184.16485 | 0.008 | 0.0008 |
| VASP | r2scan+rvv10 (spin) | 500 | Cr2I6 | 34.513 | 10 | −184.08229 |  | 0.0197 |
| VASP | r2scan+rvv10 (spin) | 500 | Cr2I6 | 34.513 | 10 | −184.12446 |  | 0.0043 |
| VASP | r2scan+rvv10 (spin) | 500 | Cr4I12 | 34.513 | 6 | −368.19960 |  | 0.0233 |
| VASP | r2scan+rvv10 (spin) | 500 | Cr2I6 | 34.513 | 11 | −184.12000 |  | 0.0059 |
| VASP | r2scan+rvv10 (spin) | 500 | Cr4I12 | 34.513 | 7 | −368.17442 |  | 0.0215 |
| VASP | r2scan+rvv10 (spin) | 500 | Cr2I6 | 34.513 | 10 | −184.12384 |  | 0.0040 |
| VASP | r2scan+rvv10 (spin) | 500 | Cr4I12 | 34.513 | 6 | −368.24716 |  | 0.0063 |
| VASP | r2scan+rvv10 (spin) | 500 | Cr2I6 | 34.513 | 11 | −184.12416 |  | 0.0025 |
| VASP | r2scan+rvv10 (spin) | 600 | Cr2I6 | 34.513 | 30 | −184.16492 | 0.005 | 0.0025 |
| VASP | r2scan+rvv10 (spin) | 500 | Cr2I6 | 38.572 | 16 | −183.99683 |  | 0.0221 |
| VASP | r2scan+rvv10 (spin) | 500 | Cr2I6 | 38.572 | 16 | −183.95873 |  | 0.0175 |
| VASP | r2scan+rvv10 (spin) | 500 | Cr4I12 | 38.572 | 12 | −367.99665 |  | 0.0225 |
| VASP | r2scan+rvv10 (spin) | 500 | Cr2I6 | 38.572 | 22 | −183.99695 |  | 0.0221 |
| VASP | r2scan+rvv10 | 600 | O1H2 | 650.000 | 1 | −15.06425 | −0.002 | 0.0013 |
| VASP | r2scan+rvv10 | 600 | O1H2 | 650.000 | 1 | −15.06427 | −0.002 | 0.0012 |
| VASP | r2scan+rvv10 (spin) | 500 | H24O12 | 7.553 | 6 | −189.25167 |  | 0.1471 |
| VASP | r2scan+rvv10 | 600 | H24O12 | 7.623 | 6 | −189.36414 | 0.038 | 0.0126 |
| VASP | r2scan+rvv10 | 600 | H24O12 | 7.623 | 16 | −189.36394 | −0.233 | 0.0126 |
| VASP | r2scan+rvv10 (spin) | 500 | H24O12 | 7.799 | 6 | −189.14530 |  | 0.1302 |
| VASP | r2scan+rvv10 | 600 | H24O12 | 7.701 | 6 | −189.29033 | 0.054 | 0.0072 |
| VASP | r2scan+rvv10 | 600 | H24O12 | 7.701 | 18 | −189.29000 | −0.189 | 0.0077 |
| VASP | r2scan+rvv10 (spin) | 500 | H8O4 | 6.227 | 12 | −63.04217 |  | 0.1829 |
| VASP | r2scan+rvv10 | 600 | H8O4 | 6.065 | 12 | −63.09342 | 0.128 | 0.0228 |
| VASP | r2scan+rvv10 | 600 | H8O4 | 6.065 | 40 | −63.09322 | −0.156 | 0.0229 |
| VASP | r2scan+rvv10 (spin) | 500 | Lu2H36I6O18 | 12.937 | 5 | −520.28123 |  | 0.1544 |
| VASP | r2scan+rvv10 | 600 | Lu2H36I6O18 | 12.362 | 4 | −520.55839 | 0.044 | 0.0217 |
| VASP | r2scan+rvv10 | 600 | Lu2H36I6O18 | 12.362 | 12 | −520.56429 | −0.068 | 0.0221 |
